# A swap for F1-1: CsAlSnAs2

Its self-consistent runs, the preliminary ones and those for corrections included. Energies and band edges depend on the cutoff and k-points, and different programs and functionals share no zero. A gap that is reported also takes in k-points off these meshes
| Program | Functional | Cutoff (eV) | Cell | Å³/atom | k-points | Energy (eV) | Band edges on its mesh (eV) | Pressure (GPa) | Largest force (eV/Å) |
| --- | --- | --- | --- | --- | --- | --- | --- | --- | --- |
| Our DFT code | r2scan+rvv10 | 500 | Cs4Al4Sn4As8 | 30.432 | 9 | −87959.02618 | 6.9259 7.9231 | −0.066 | 0.0405 |
| Our DFT code | r2scan+rvv10 | 500 | Cs4Al4Sn4As8 | 30.378 | 14 | −87959.05332 | 6.9328 7.9698 | 0.004 | 0.0040 |
| Our DFT code | r2scan+rvv10 | 500 | Cs4Al4Sn4As8 | 30.378 | 20 | −87959.05334 | 6.9328 7.9698 | 0.004 | 0.0042 |
| Our DFT code | r2scan+rvv10 | 500 | Cs12Sn12Al12As24 | 30.378 | 3 | −263876.99103 | 6.9319 7.9429 | 0.008 | 0.0202 |
| Our DFT code | r2scan+rvv10 (spin) | 500 | Cs12Sn12Al12As24 | 30.378 | 3 | −263876.99103 | 6.9319 7.9429 | 0.008 | 0.0202 |
| Our DFT code | r2scan+rvv10 | 500 | Cs12Al12Sn12As24 | 30.378 | 3 | −263876.98665 | 6.9356 7.9726 | 0.052 | 0.0188 |
| Our DFT code | r2scan+rvv10 (spin) | 500 | Cs12Al12Sn12As24 | 30.378 | 3 | −263876.98665 | 6.9356 7.9726 | 0.052 | 0.0188 |
| Our DFT code | r2scan+rvv10 | 500 | Cs12Sn12Al12As24 | 30.378 | 4 | −263876.27624 | 7.0516 7.9247 | 0.056 | 0.0221 |
| Our DFT code | r2scan+rvv10 (spin) | 500 | Cs12Sn12Al12As24 | 30.378 | 4 | −263876.27624 | 7.0516 7.9247 | 0.056 | 0.0221 |
| Our DFT code | r2scan+rvv10 | 500 | Cs4Al4Sn4As8 | 30.378 | 16 | −87959.05348 | 6.9328 8.1789 | 0.004 | 0.0037 |
| Our DFT code | r2scan+rvv10 | 500 | Cs4Al4Sn4As8 | 30.378 | 9 | −87959.03238 | 6.9342 7.9710 |  |  |
| Our DFT code | r2scan+rvv10 | 500 | Cs4Al4Sn4As8 | 30.378 | 6 | −87959.03395 | 6.9338 7.9710 | 0.011 | 0.0131 |
| Our DFT code | r2scan+rvv10 | 500 | Cs12Sn12Al12As24 | 30.378 | 6 | −263877.04905 | 6.9308 8.1516 | 0.001 | 0.0282 |
| Our DFT code | r2scan+rvv10 | 500 | Cs12Al12Sn12As24 | 30.378 | 6 | −263877.04513 | 6.9345 8.1791 | 0.045 | 0.0192 |
| Our DFT code | r2scan+rvv10 | 500 | Cs12Al12Sn12As24 | 30.378 | 3 | −263877.10252 | 6.9382 7.9722 | 0.027 | 0.0063 |
| Our DFT code | r2scan+rvv10 | 500 | Cs12As24Al12Sn12 | 30.378 | 3 | −263872.49413 |  | 0.440 | 0.0067 |
| Our DFT code | r2scan+rvv10 (spin) | 500 | Cs12As24Al12Sn12 | 30.378 | 3 | −263872.50067 |  | 0.446 | 0.0978 |
| Our DFT code | r2scan+rvv10 (spin) | 500 | Cs12As24Al12Sn12 | 30.378 | 3 | −263872.51903 |  | 0.450 | 0.1935 |
| Our DFT code | r2scan+rvv10 (spin) | 500 | Cs12As24Al12Sn12 | 30.378 | 3 | −263872.54628 |  | 0.414 | 0.0094 |
| Our DFT code | r2scan+rvv10 | 500 | As24Cs12Al12Sn12 | 30.378 | 3 | −263871.70012 |  | 0.583 | 0.0098 |
| Our DFT code | r2scan+rvv10 (spin) | 500 | As24Cs12Al12Sn12 | 30.378 | 3 | −263871.70012 |  | 0.583 | 0.0098 |
| Our DFT code | r2scan+rvv10 (spin) | 500 | Cs12As24Al12Sn12 | 30.378 | 6 | −263872.54289 |  | 0.408 | 0.1290 |
| Our DFT code | r2scan+rvv10 | 500 | Cs12Al12Sn12As24 | 30.378 | 3 | −263877.10252 | 6.9378 7.9730 | 0.025 | 0.0075 |
| Our DFT code | r2scan+rvv10 | 500 | Cs12Al12Sn12As24 | 30.378 | 6 | −263877.16003 | 6.9368 8.1813 | 0.019 | 0.0151 |
